# HSE06 under pressure for F1-1: Ti2Sn3S7O28

Its self-consistent runs, the preliminary ones and those for corrections included. Energies and band edges depend on the cutoff and k-points, and different programs and functionals share no zero. A gap that is reported also takes in k-points off these meshes
| Program | Functional | Cutoff (eV) | Cell | Å³/atom | k-points | Energy (eV) | Band edges on its mesh (eV) | Pressure (GPa) | Largest force (eV/Å) |
| --- | --- | --- | --- | --- | --- | --- | --- | --- | --- |
| Our DFT code | r2scan+rvv10 | 500 | Ti2Sn3S7O28 | 13.728 | 43 | −45360.82662 | 3.9734 6.2105 | 0.038 | 0.0013 |
| Our DFT code | r2scan+rvv10 | 500 | Ti2Sn3S7O28 | 13.866 | 43 | −45360.81671 | 3.8199 6.0778 | −0.307 | 0.0024 |
| Our DFT code | r2scan+rvv10 | 500 | Ti2Sn3S7O28 | 13.866 | 43 | −45360.82092 | 3.8209 6.1102 | −0.200 | 0.0013 |
| Our DFT code | r2scan+rvv10 | 500 | Ti2Sn3S7O28 | 13.866 | 43 | −45360.81430 | 3.8182 6.1008 | −0.355 | 0.0012 |
| Our DFT code | r2scan+rvv10 | 500 | Ti2Sn3S7O28 | 13.728 | 43 | −45360.82165 | 3.9683 6.2073 | 0.068 | 0.0014 |
| Our DFT code | r2scan+rvv10 | 500 | Ti2Sn3S7O28 | 13.728 | 43 | −45360.81807 | 3.9620 6.2156 | 0.029 | 0.0017 |
| Our DFT code | r2scan+rvv10 | 500 | Ti2Sn3S7O28 | 13.728 | 43 | −45360.82210 | 3.9322 6.2144 | 0.025 | 0.0018 |
| Our DFT code | r2scan+rvv10 | 500 | Ti2Sn3S7O28 | 13.456 | 43 | −45360.80321 | 4.2708 6.4370 | 0.675 | 0.0024 |
| Our DFT code | r2scan+rvv10 | 500 | Ti2Sn3S7O28 | 14.005 | 43 | −45360.80961 | 3.6788 5.9903 | −0.491 | 0.0017 |
| Our DFT code | r2scan+rvv10 | 500 | Ti2Sn3S7O28 | 13.456 | 43 | −45360.80325 | 4.2719 6.4376 | 0.680 | 0.0017 |
| Our DFT code | r2scan+rvv10 | 500 | Ti2Sn3S7O28 | 14.005 | 43 | −45360.80959 | 3.6783 5.9895 | −0.498 | 0.0011 |
| Our DFT code | hse06 | 500 | Ti2Sn3S7O28 | 13.728 | 8 | −45276.01219 | 3.5405 6.7578 |  |  |
| Our DFT code | r2scan+rvv10 | 500 | Ti2Sn3S7O28 | 13.456 | 11 | −45360.80325 | 4.2689 6.4375 |  |  |
| Our DFT code | r2scan+rvv10 | 500 | Ti2Sn3S7O28 | 13.728 | 11 | −45360.82654 | 3.9717 6.2104 |  |  |
| Our DFT code | r2scan+rvv10 | 500 | Ti2Sn3S7O28 | 14.005 | 11 | −45360.80959 | 3.6773 5.9895 |  |  |
| Our DFT code | hse06 | 500 | Ti2Sn3S7O28 | 13.456 | 8 | −45275.83349 | 3.8589 6.9874 |  |  |
| Our DFT code | hse06 | 500 | Ti2Sn3S7O28 | 13.728 | 8 | −45275.99487 | 3.5608 6.7569 |  |  |
| Our DFT code | hse06 | 500 | Ti2Sn3S7O28 | 14.005 | 8 | −45276.11144 | 3.2652 6.5327 |  |  |
